# Optical properties: K2Rb2AgHgAs6S18, polymorph S37

The nominal charges in K2Rb2AgHgAs6S18 are K +1, Rb +1, Ag +1, Hg +1, As +5 and S -2.

Optical properties of K2Rb2AgHgAs6S18 in polymorph S37
Structure: S37 (P1), 60 atoms
Method: independent electrons in r²SCAN+rVV10, shifted by 0.66 eV to HSE06's gap
Left out: excitons, local fields (not in the ±; a field response has them), transitions that need a phonon, spin–orbit coupling in the spectrum, bands over 22 eV up
Not converged: absorption just above the edge, and so its onset and a film's efficiency


VASP, diagonal of the static dielectric tensor before the shift (principal values and birefringence use the whole tensor)
     E(ev)        X           Y           Z
    0.000000    5.960746    5.994936    6.146619

VASP, HSE06's levels at the band edges (eV)
 k-point     3 :       0.0000    0.0000    0.5000
  band No.  band energies     occupation
    272       1.7372      2.00000
    273       1.8674      2.00000
    274       4.2255      0.00000
    275       4.7670      0.00000
 k-point     1 :       0.0000    0.0000    0.0000
  band No.  band energies     occupation
    272       1.7744      2.00000
    273       1.8349      2.00000
    274       4.2122      0.00000
    275       4.7151      0.00000

Direct transitions in r²SCAN+rVV10, with oscillator strengths f along x, y, z
lowest: 1.696 eV at (0, 0, 0.5), (S p 58%, Ag d 19% and As p 13%) → (S p 28%, Hg s 27% and As p 23%), f = 0.0001, 0.0225, 0.0055
lowest with f ≥ 0.05: 2.084 eV at (0, 0, 0.5), (S p 69% and As p 12%) → (S p 28%, Hg s 27% and As p 23%), f = 0.0679, 0.0100, 0.0085

First and highest prominent peaks of the mean ε₂ below 12 eV
5.26 eV: 5.98, S p → As p 24% and S p → S p 21%
8.98 eV: 5.67, S p → S p 13% and S p → As p 12%

Highest prominent peak of the loss function below 22 eV
16.5 eV: 1.63
at the end of that range it is higher, 1.72, so that peak isn't the main loss
the last 2 eV aren't reliable (no local fields, and the bands are running out)


Colour of daylight after 10 µm (CIELAB)
after the shift: L* 90, a* 5, b* 143
with no shift: L* 0, a* 2, b* 0

Values (± is the change between k-meshes, and at least the last digit)
Gap in r²SCAN+rVV10 (eV): 1.68
Gap in HSE06 (eV): 2.34 ± 0.01
Least direct gap after the shift (eV): 2.36 ± 0.01
Gap in HSE06 with r²SCAN's spin–orbit change (eV): 2.34 ± 0.01
Mean electronic permittivity after the shift: 5.46 ± 0.04
Most that the missing bands could add to it, by the sum rule: 0.38
Mean permittivity with no shift: 6.03
Mean index at 589 nm: 2.522 ± 0.016
Birefringence at 589 nm without local fields: 0.023 ± 0.013
Energy at which absorption first reaches 1 per µm (eV): 2.57 ± 0.01
Absorption 0.5 eV above the least direct gap (1/µm): 3.0 ± 2.2
Exciton's radius in the hydrogen model (Å): 2.3 (under the model's least radius, 8; binding: no value)
Ideal solar efficiency of a 500 nm film (%): 11.0 ± 0.6
Solar limit of a perfect absorber with the same gap (%): 15.6 ± 0.1

Wall time and hardware
Rough PBE steps, only to start the orbitals (for the spectrum), in VASP at 600 eV, 60 atoms of S37 (P1), 2 k-points, 328 bands: 477 s on 16 CPU cores (AMD EPYC)
r²SCAN+rVV10, self-consistent (for the spectrum), in VASP at 600 eV, 60 atoms of S37 (P1), 2 k-points, 328 bands: 733 s on 16 CPU cores (AMD EPYC)
r²SCAN+rVV10, dielectric function at the held density (for the spectrum), in VASP at 600 eV, 60 atoms of S37 (P1), 2 k-points, 720 bands: 827 s on 16 CPU cores (AMD EPYC)
r²SCAN+rVV10, dielectric function at the held density (for the spectrum), in VASP at 600 eV, 60 atoms of S37 (P1), 8 k-points, 720 bands: 2607 s on 16 CPU cores (AMD EPYC)
r²SCAN+rVV10, dipoles at single k-points at the held density (for the spectrum), in VASP at 600 eV, 60 atoms of S37 (P1), 2 k-points, 336 bands: 761 s on 16 CPU cores (AMD EPYC)
Rough PBE steps, only to start the orbitals (for HSE06's gap), in VASP at 500 eV, 60 atoms of S37 (P1), 2 k-points, 328 bands: 164 s on 16 CPU cores (AMD EPYC)
r²SCAN, self-consistent (for HSE06's gap), in VASP at 500 eV, 60 atoms of S37 (P1), 2 k-points, 328 bands: 248 s on 16 CPU cores (AMD EPYC)
r²SCAN, continued with the band edges' points (for HSE06's gap), in VASP at 500 eV, 60 atoms of S37 (P1), 3 k-points, 328 bands: 244 s on 16 CPU cores (AMD EPYC)
HSE06, self-consistent from converged r²SCAN orbitals (for HSE06's gap), in VASP at 500 eV, 60 atoms of S37 (P1), 3 k-points, 320 bands: 2659 s on 16 CPU cores (AMD EPYC)
Rough PBE steps, only to start the orbitals (for the error bar of HSE06's gap), in VASP at 500 eV, 60 atoms of S37 (P1), 2 k-points, 328 bands: 192 s on 16 CPU cores (AMD EPYC)
r²SCAN, self-consistent (for the error bar of HSE06's gap), in VASP at 500 eV, 60 atoms of S37 (P1), 2 k-points, 328 bands: 295 s on 16 CPU cores (AMD EPYC)
r²SCAN, continued with the band edges' points (for the error bar of HSE06's gap), in VASP at 500 eV, 60 atoms of S37 (P1), 3 k-points, 328 bands: 380 s on 16 CPU cores (AMD EPYC)
HSE06, self-consistent from converged r²SCAN orbitals (for the error bar of HSE06's gap), in VASP at 500 eV, 60 atoms of S37 (P1), 3 k-points, 320 bands: 3088 s on 16 CPU cores (AMD EPYC)
Rough PBE steps, only to start the orbitals (for the spin–orbit change), in VASP at 500 eV, 60 atoms of S37 (P1), 2 k-points, 328 bands: 269 s on 16 CPU cores (Intel(R) Xeon(R) Processor)
r²SCAN, self-consistent (for the spin–orbit change), in VASP at 500 eV, 60 atoms of S37 (P1), 2 k-points, 328 bands: 241 s on 16 CPU cores (Intel(R) Xeon(R) Processor)
r²SCAN, continued with the band edges' points (for the spin–orbit change), in VASP at 500 eV, 60 atoms of S37 (P1), 3 k-points, 328 bands: 396 s on 16 CPU cores (Intel(R) Xeon(R) Processor)
Rough PBE steps, only to start the orbitals of spinors (for the spin–orbit change), in VASP at 500 eV, 60 atoms of S37 (P1), 2 k-points, 656 bands: 822 s on 16 CPU cores (Intel(R) Xeon(R) Processor)
r²SCAN with spin–orbit coupling, self-consistent (for the spin–orbit change), in VASP at 500 eV, 60 atoms of S37 (P1), 2 k-points, 656 bands: 2071 s on 16 CPU cores (Intel(R) Xeon(R) Processor)
r²SCAN with spin–orbit coupling, continued with the band edges' points (for the spin–orbit change), in VASP at 500 eV, 60 atoms of S37 (P1), 3 k-points, 656 bands: 2352 s on 16 CPU cores (Intel(R) Xeon(R) Processor)

Further known sources of error: the limited number of empty bands.
